# A comparison of methods: Tb2H5Cl

The nominal charges in Tb2H5Cl are Tb +3, H -1 and Cl -1.

VASP's OUTCAR for polymorph S4, relaxed in r2SCAN+D3(BJ)
  FREE ENERGIE OF THE ION-ELECTRON SYSTEM (eV)
  ---------------------------------------------------
  free  energy   TOTEN  =      -759.37088745 eV
  energy  without entropy=     -759.37088745  energy(sigma->0) =     -759.37088745
 Edisp (eV)   -5.28220
  in kB      -4.11721    -4.11394    -1.58326    -0.00159     0.00070     0.00926
  external pressure =       -3.27 kB  Pullay stress =        0.00 kB
 VOLUME and BASIS-vectors are now :
 -----------------------------------------------------------------------------
  energy-cutoff  :      600.00
  volume of cell :      769.61
      direct lattice vectors                 reciprocal lattice vectors
     3.687587565 -0.000021002 -0.000057789     0.271180894  0.156561563  0.000094291
    -1.843762034  3.193587058  0.000587489     0.000001785  0.313128532  0.000107685
    -0.009747734 -0.022474294 65.351098024     0.000000240 -0.000002676  0.015301961
  length of vectors
     3.687587566  3.687608586 65.351102615     0.313130339  0.313128551  0.015301961

VASP's OUTCAR for polymorph S4, relaxed in r2SCAN+D4
  FREE ENERGIE OF THE ION-ELECTRON SYSTEM (eV)
  ---------------------------------------------------
  free  energy   TOTEN  =      -759.00206372 eV
  energy  without entropy=     -759.00206372  energy(sigma->0) =     -759.00206372
  Edisp (eV):   -4.90292
  in kB      -4.46857    -4.47415    -1.62869     0.00028    -0.00086    -0.00190
  external pressure =       -3.52 kB  Pullay stress =        0.00 kB
 VOLUME and BASIS-vectors are now :
 -----------------------------------------------------------------------------
  energy-cutoff  :      600.00
  volume of cell :      771.95
      direct lattice vectors                 reciprocal lattice vectors
     3.685387657 -0.000326328  0.000009896     0.271355750  0.156690118  0.000112009
    -1.842926542  3.191577823  0.000080459     0.000027745  0.313340666  0.000153378
    -0.008541076 -0.032126272 65.633266422    -0.000000041 -0.000000408  0.015236176
  length of vectors
     3.685387672  3.685450752 65.633274840     0.313346052  0.313340704  0.015236176

VASP's OUTCAR for polymorph S4, relaxed in r2SCAN+rVV10
  FREE ENERGIE OF THE ION-ELECTRON SYSTEM (eV)
  ---------------------------------------------------
  free  energy   TOTEN  =      -747.99156467 eV
  energy  without entropy=     -747.99156467  energy(sigma->0) =     -747.99156467
  in kB      -3.88856    -3.87180    -1.76399     0.00595     0.02578    -0.00823
  external pressure =       -3.17 kB  Pullay stress =        0.00 kB
 VOLUME and BASIS-vectors are now :
 -----------------------------------------------------------------------------
  energy-cutoff  :      600.00
  volume of cell :      772.55
      direct lattice vectors                 reciprocal lattice vectors
     3.693267333 -0.000049597 -0.000335788     0.270760846 -0.156326160 -0.000171527
     1.846580674  3.198324770 -0.000482683     0.000004200  0.312661260  0.000014177
     0.039719481 -0.002965955 65.401663244     0.000001390  0.000001505  0.015290130
  length of vectors
     3.693267349  3.693120869 65.401675373     0.312648898  0.312661260  0.015290130

VASP's OUTCAR for polymorph S5, relaxed in r2SCAN+D3(BJ)
  FREE ENERGIE OF THE ION-ELECTRON SYSTEM (eV)
  ---------------------------------------------------
  free  energy   TOTEN  =      -759.36924428 eV
  energy  without entropy=     -759.36924428  energy(sigma->0) =     -759.36924428
 Edisp (eV)   -5.28180
  in kB      -4.07286    -4.07337    -1.56284     0.00000     0.00000     0.01007
  external pressure =       -3.24 kB  Pullay stress =        0.00 kB
 VOLUME and BASIS-vectors are now :
 -----------------------------------------------------------------------------
  energy-cutoff  :      600.00
  volume of cell :      769.66
      direct lattice vectors                 reciprocal lattice vectors
     0.000000000 -3.687629922  0.000000000    -0.156563856 -0.271176886 -0.005179264
    -3.193576859  1.843814961 -0.000249833    -0.313128908  0.000000000  0.004942660
    -1.031603945  1.843814961-65.354483553     0.000001197  0.000000000 -0.015301188
  length of vectors
     3.687629922  3.687626178 65.388625775     0.313170831  0.313167915  0.015301188

VASP's OUTCAR for polymorph S5, relaxed in r2SCAN+D4
  FREE ENERGIE OF THE ION-ELECTRON SYSTEM (eV)
  ---------------------------------------------------
  free  energy   TOTEN  =      -759.00470741 eV
  energy  without entropy=     -759.00470741  energy(sigma->0) =     -759.00470741
  Edisp (eV):   -4.90819
  in kB      -4.79533    -4.79192    -2.12193     0.00000     0.00000    -0.00335
  external pressure =       -3.90 kB  Pullay stress =        0.00 kB
 VOLUME and BASIS-vectors are now :
 -----------------------------------------------------------------------------
  energy-cutoff  :      600.00
  volume of cell :      771.73
      direct lattice vectors                 reciprocal lattice vectors
     0.000000000 -3.685286271  0.000000000    -0.156674754 -0.271349341 -0.005102547
    -3.191279285  1.842643135 -0.001392319    -0.313356156  0.000000000  0.005034349
    -1.054238853  1.842643135-65.619652122     0.000006649  0.000000000 -0.015239444
  length of vectors
     3.685286271  3.685050765 65.653983108     0.313374343  0.313396594  0.015239445

VASP's OUTCAR for polymorph S5, relaxed in r2SCAN+rVV10
  FREE ENERGIE OF THE ION-ELECTRON SYSTEM (eV)
  ---------------------------------------------------
  free  energy   TOTEN  =      -747.98874435 eV
  energy  without entropy=     -747.98874435  energy(sigma->0) =     -747.98874435
  in kB      -3.62623    -3.62836    -1.60740    -0.00000    -0.00000    -0.00399
  external pressure =       -2.95 kB  Pullay stress =        0.00 kB
 VOLUME and BASIS-vectors are now :
 -----------------------------------------------------------------------------
  energy-cutoff  :      600.00
  volume of cell :      772.88
      direct lattice vectors                 reciprocal lattice vectors
     3.198349646 -1.846551615  0.000445467     0.156329900 -0.270774993  0.005207021
     3.198349646  1.846551615  0.000445467     0.156332029  0.270774993 -0.010075783
     1.018923128  1.846551615 65.433160868    -0.000002129  0.000000000  0.015282804
  length of vectors
     3.693127878  3.693127878 65.467140600     0.312706328  0.312826344  0.015282804

VASP's OUTCAR for polymorph S6, relaxed in r2SCAN+D3(BJ)
  FREE ENERGIE OF THE ION-ELECTRON SYSTEM (eV)
  ---------------------------------------------------
  free  energy   TOTEN  =      -759.36841520 eV
  energy  without entropy=     -759.36841520  energy(sigma->0) =     -759.36841520
 Edisp (eV)   -5.27897
  in kB      -4.15254    -4.15480    -1.61172     0.00165    -0.00062    -0.00711
  external pressure =       -3.31 kB  Pullay stress =        0.00 kB
 VOLUME and BASIS-vectors are now :
 -----------------------------------------------------------------------------
  energy-cutoff  :      600.00
  volume of cell :      770.10
      direct lattice vectors                 reciprocal lattice vectors
     3.687674463 -0.000012756 -0.000256028     0.271173418 -0.156550043  0.005025273
     1.843746772  3.193707651 -0.000008781     0.000000381  0.313115450 -0.010113928
     0.007581763  2.112110422 65.388483073     0.000001062 -0.000000571  0.015293231
  length of vectors
     3.687674472  3.687705346 65.422586211     0.313158414  0.313278752  0.015293231

VASP's OUTCAR for polymorph S6, relaxed in r2SCAN+D4
  FREE ENERGIE OF THE ION-ELECTRON SYSTEM (eV)
  ---------------------------------------------------
  free  energy   TOTEN  =      -759.00794762 eV
  energy  without entropy=     -759.00794762  energy(sigma->0) =     -759.00794762
  Edisp (eV):   -4.90913
  in kB      -4.94710    -4.93025    -2.22413    -0.00120     0.01317    -0.02391
  external pressure =       -4.03 kB  Pullay stress =        0.00 kB
 VOLUME and BASIS-vectors are now :
 -----------------------------------------------------------------------------
  energy-cutoff  :      600.00
  volume of cell :      772.26
      direct lattice vectors                 reciprocal lattice vectors
     3.685448180  0.000337801  0.000720372     0.271350822 -0.156688775  0.004909068
     1.842937282  3.191565485 -0.000012079    -0.000026761  0.313341275 -0.010024271
     0.025080863  2.100522552 65.658615093    -0.000002977  0.000001777  0.015230238
  length of vectors
     3.685448266  3.685445438 65.692210802     0.313379546  0.313501581  0.015230239

VASP's OUTCAR for polymorph S6, relaxed in r2SCAN+rVV10
  FREE ENERGIE OF THE ION-ELECTRON SYSTEM (eV)
  ---------------------------------------------------
  free  energy   TOTEN  =      -747.98805584 eV
  energy  without entropy=     -747.98805584  energy(sigma->0) =     -747.98805584
  in kB      -2.87667    -2.86563    -0.52804     0.00125    -0.00094     0.00260
  external pressure =       -2.09 kB  Pullay stress =        0.00 kB
 VOLUME and BASIS-vectors are now :
 -----------------------------------------------------------------------------
  energy-cutoff  :      600.00
  volume of cell :      773.19
      direct lattice vectors                 reciprocal lattice vectors
     3.693177357 -0.000058785 -0.000154892     0.270766647 -0.156321367 -0.010079574
     1.846482555  3.198356815 -0.000557399     0.000005184  0.312658419  0.004948494
     1.838581072 -1.036031284 65.457159604     0.000000641  0.000002293  0.015277186
  length of vectors
     3.693177360  3.693099572 65.491171044     0.312813914  0.312697577  0.015277186

VASP's OUTCAR for polymorph S1, relaxed in r2SCAN+D3(BJ)
  FREE ENERGIE OF THE ION-ELECTRON SYSTEM (eV)
  ---------------------------------------------------
  free  energy   TOTEN  =      -569.66782639 eV
  energy  without entropy=     -569.66782639  energy(sigma->0) =     -569.66782639
 Edisp (eV)   -3.97584
  in kB      -2.00398    -2.00397    -2.37826    -0.00803     0.01619     0.00589
  external pressure =       -2.13 kB  Pullay stress =        0.00 kB
 VOLUME and BASIS-vectors are now :
 -----------------------------------------------------------------------------
  energy-cutoff  :      600.00
  volume of cell :      575.04
      direct lattice vectors                 reciprocal lattice vectors
     6.373172333  0.000038482 -0.000092459     0.156907480  0.090583648  0.020490213
    -3.186430756  5.519505081 -0.000101895    -0.000000797  0.181175582  0.020475095
    -1.068210147 -1.847447782 16.347254096     0.000000887  0.000001642  0.061172597
  length of vectors
     6.373172333  6.373246999 16.485959259     0.182332672  0.182328882  0.061172597

VASP's OUTCAR for polymorph S1, relaxed in r2SCAN+D4
  FREE ENERGIE OF THE ION-ELECTRON SYSTEM (eV)
  ---------------------------------------------------
  free  energy   TOTEN  =      -569.17084303 eV
  energy  without entropy=     -569.17084303  energy(sigma->0) =     -569.17084303
  Edisp (eV):   -3.46754
  in kB      -1.84874    -1.84718    -2.06181    -0.00889     0.01741     0.00853
  external pressure =       -1.92 kB  Pullay stress =        0.00 kB
 VOLUME and BASIS-vectors are now :
 -----------------------------------------------------------------------------
  energy-cutoff  :      600.00
  volume of cell :      577.12
      direct lattice vectors                 reciprocal lattice vectors
     6.373946650  0.000034864 -0.000202903     0.156888823  0.090573566  0.020425369
    -3.186821033  5.520145433 -0.000130023    -0.000000341  0.181154931  0.020408956
    -1.068621913 -1.847907505 16.402464934     0.000001941  0.000002556  0.060966861
  length of vectors
     6.373946654  6.373996699 16.540785073     0.182304332  0.182300945  0.060966861

VASP's OUTCAR for polymorph S1, relaxed in r2SCAN+rVV10
  FREE ENERGIE OF THE ION-ELECTRON SYSTEM (eV)
  ---------------------------------------------------
  free  energy   TOTEN  =      -561.13437236 eV
  energy  without entropy=     -561.13437236  energy(sigma->0) =     -561.13437236
  in kB      -2.62772    -2.63142    -2.85139    -0.00334    -0.01343     0.01005
  external pressure =       -2.70 kB  Pullay stress =        0.00 kB
 VOLUME and BASIS-vectors are now :
 -----------------------------------------------------------------------------
  energy-cutoff  :      600.00
  volume of cell :      577.79
      direct lattice vectors                 reciprocal lattice vectors
     6.385023626  0.000093679 -0.000788705     0.156617812 -0.090420738 -0.000047708
     3.192552842  5.529822383  0.000405972    -0.000005176  0.180842122 -0.020422665
     1.071943390  1.848079511 16.364420053     0.000007549 -0.000008844  0.061108689
  length of vectors
     6.385023676  6.385243096 16.503293738     0.180845380  0.181991644  0.061108690

VASP's OUTCAR for polymorph S2, relaxed in r2SCAN+D3(BJ)
  FREE ENERGIE OF THE ION-ELECTRON SYSTEM (eV)
  ---------------------------------------------------
  free  energy   TOTEN  =      -569.66150378 eV
  energy  without entropy=     -569.66150378  energy(sigma->0) =     -569.66150378
 Edisp (eV)   -3.96964
  in kB      -2.27606    -2.27606    -2.35708    -0.00000     0.00000     0.00000
  external pressure =       -2.30 kB  Pullay stress =        0.00 kB
 VOLUME and BASIS-vectors are now :
 -----------------------------------------------------------------------------
  energy-cutoff  :      600.00
  volume of cell :      576.01
      direct lattice vectors                 reciprocal lattice vectors
     6.373761225 -0.000000000  0.000000000     0.156893232  0.090582350 -0.000000000
    -3.186880612  5.519839138  0.000000000     0.000000000  0.181164700 -0.000000000
     0.000000000  0.000000000 16.372264568    -0.000000000 -0.000000000  0.061078905
  length of vectors
     6.373761225  6.373761225 16.372264568     0.181164700  0.181164700  0.061078905

VASP's OUTCAR for polymorph S2, relaxed in r2SCAN+D4
  FREE ENERGIE OF THE ION-ELECTRON SYSTEM (eV)
  ---------------------------------------------------
  free  energy   TOTEN  =      -569.16575566 eV
  energy  without entropy=     -569.16575566  energy(sigma->0) =     -569.16575566
  Edisp (eV):   -3.46350
  in kB      -2.02496    -2.02496    -1.95482    -0.00000    -0.00000     0.00000
  external pressure =       -2.00 kB  Pullay stress =        0.00 kB
 VOLUME and BASIS-vectors are now :
 -----------------------------------------------------------------------------
  energy-cutoff  :      600.00
  volume of cell :      578.03
      direct lattice vectors                 reciprocal lattice vectors
     6.374467046 -0.000000000  0.000000000     0.156875860  0.090572320 -0.000000000
    -3.187233523  5.520450397  0.000000000     0.000000000  0.181144640 -0.000000000
     0.000000000  0.000000000 16.425883879    -0.000000000 -0.000000000  0.060879524
  length of vectors
     6.374467046  6.374467046 16.425883879     0.181144640  0.181144640  0.060879524

VASP's OUTCAR for polymorph S2, relaxed in r2SCAN+rVV10
  FREE ENERGIE OF THE ION-ELECTRON SYSTEM (eV)
  ---------------------------------------------------
  free  energy   TOTEN  =      -561.12778102 eV
  energy  without entropy=     -561.12778102  energy(sigma->0) =     -561.12778102
  in kB      -2.34820    -2.34820    -2.67486    -0.00000     0.00000     0.00000
  external pressure =       -2.46 kB  Pullay stress =        0.00 kB
 VOLUME and BASIS-vectors are now :
 -----------------------------------------------------------------------------
  energy-cutoff  :      600.00
  volume of cell :      578.30
      direct lattice vectors                 reciprocal lattice vectors
     6.384009635  0.000000000  0.000000000     0.156641368  0.090436936 -0.000000000
    -3.192004817  5.528714522  0.000000000    -0.000000000  0.180873872  0.000000000
     0.000000000  0.000000000 16.384708675     0.000000000 -0.000000000  0.061032516
  length of vectors
     6.384009635  6.384009635 16.384708675     0.180873872  0.180873872  0.061032516

VASP's OUTCAR for polymorph S11, relaxed in r2SCAN+D3(BJ)
  FREE ENERGIE OF THE ION-ELECTRON SYSTEM (eV)
  ---------------------------------------------------
  free  energy   TOTEN  =      -759.07554593 eV
  energy  without entropy=     -759.07487432  energy(sigma->0) =     -759.07521012
 Edisp (eV)   -5.30314
  in kB      -4.17863    -4.17759    -1.60957     0.00090    -0.00424     0.00524
  external pressure =       -3.32 kB  Pullay stress =        0.00 kB
 VOLUME and BASIS-vectors are now :
 -----------------------------------------------------------------------------
  energy-cutoff  :      600.00
  volume of cell :      766.73
      direct lattice vectors                 reciprocal lattice vectors
     3.684804725  0.000003081 -0.000107074     0.271385081 -0.156680857  0.005095978
     1.842402210  3.191197072 -0.000192346    -0.000000558  0.313361740 -0.010186446
    -0.000662119  2.119582516 65.203908907     0.000000446  0.000000667  0.015336482
  length of vectors
     3.684804726  3.684858843 65.238350433     0.313408236  0.313527262  0.015336482

VASP's OUTCAR for polymorph S11, relaxed in r2SCAN+D4
  FREE ENERGIE OF THE ION-ELECTRON SYSTEM (eV)
  ---------------------------------------------------
  free  energy   TOTEN  =      -758.70442588 eV
  energy  without entropy=     -758.70375656  energy(sigma->0) =     -758.70409122
  Edisp (eV):   -4.91146
  in kB      -5.19355    -5.18634    -2.54547    -0.00288    -0.00881    -0.00208
  external pressure =       -4.31 kB  Pullay stress =        0.00 kB
 VOLUME and BASIS-vectors are now :
 -----------------------------------------------------------------------------
  energy-cutoff  :      600.00
  volume of cell :      770.98
      direct lattice vectors                 reciprocal lattice vectors
     3.683040679 -0.000298140 -0.000013679     0.271527515  0.156796742  0.009901051
    -1.841754586  3.189373451  0.000371645     0.000025400  0.313555301  0.004922538
    -1.798464193 -1.030305844 65.637590081     0.000000056 -0.000001743  0.015235147
  length of vectors
     3.683040691  3.682955756 65.670307105     0.313704384  0.313593939  0.015235147

VASP's OUTCAR for polymorph S11, relaxed in r2SCAN+rVV10
  FREE ENERGIE OF THE ION-ELECTRON SYSTEM (eV)
  ---------------------------------------------------
  free  energy   TOTEN  =      -747.69480104 eV
  energy  without entropy=     -747.69417120  energy(sigma->0) =     -747.69448612
  in kB      -3.34782    -3.34192    -1.01562     0.00505    -0.00703     0.00187
  external pressure =       -2.57 kB  Pullay stress =        0.00 kB
 VOLUME and BASIS-vectors are now :
 -----------------------------------------------------------------------------
  energy-cutoff  :      600.00
  volume of cell :      769.39
      direct lattice vectors                 reciprocal lattice vectors
     3.689667971 -0.000060771 -0.000385183     0.271030738  0.156469280  0.010192205
    -1.844784412  3.195463203  0.000142752     0.000005690  0.312946731  0.005127342
    -1.836808135 -1.069156189 65.257868692     0.000001600  0.000000239  0.015323871
  length of vectors
     3.689667992  3.689744521 65.292468059     0.313120069  0.312988732  0.015323872

VASP's OUTCAR for polymorph S12, relaxed in r2SCAN+D3(BJ)
  FREE ENERGIE OF THE ION-ELECTRON SYSTEM (eV)
  ---------------------------------------------------
  free  energy   TOTEN  =      -759.10019592 eV
  energy  without entropy=     -759.09749658  energy(sigma->0) =     -759.09884625
 Edisp (eV)   -5.30496
  in kB       0.11295     0.11248     0.11329     0.00286     0.00584    -0.00844
  external pressure =        0.11 kB  Pullay stress =        0.00 kB
 VOLUME and BASIS-vectors are now :
 -----------------------------------------------------------------------------
  energy-cutoff  :      600.00
  volume of cell :      766.67
      direct lattice vectors                 reciprocal lattice vectors
     3.681010443 -0.000006260  0.000040091     0.271664693  0.156827302  0.010199088
    -1.840341955  3.187950143 -0.000165578     0.000000478  0.313681733  0.005118039
    -1.837409907 -1.065963181 65.332459786    -0.000000167  0.000000699  0.015306334
  length of vectors
     3.681010444  3.681016796 65.366984437     0.313847940  0.313723483  0.015306334

VASP's OUTCAR for polymorph S12, relaxed in r2SCAN+D4
  FREE ENERGIE OF THE ION-ELECTRON SYSTEM (eV)
  ---------------------------------------------------
  free  energy   TOTEN  =      -758.73145319 eV
  energy  without entropy=     -758.72869713  energy(sigma->0) =     -758.73007516
  Edisp (eV):   -4.92712
  in kB      -2.72947    -2.72469    -2.11898     0.00550     0.01547     0.01253
  external pressure =       -2.52 kB  Pullay stress =        0.00 kB
 VOLUME and BASIS-vectors are now :
 -----------------------------------------------------------------------------
  energy-cutoff  :      600.00
  volume of cell :      769.14
      direct lattice vectors                 reciprocal lattice vectors
     3.679005525 -0.000397391 -0.000467304     0.271830833  0.156959449  0.010188623
    -1.839678333  3.186044723  0.000144127     0.000034551  0.313888510  0.005090003
    -1.845286300 -1.063920984 65.622034981     0.000001936  0.000000428  0.015238845
  length of vectors
     3.679005576  3.679034841 65.656595133     0.314057444  0.313929779  0.015238845

VASP's OUTCAR for polymorph S12, relaxed in r2SCAN+rVV10
  FREE ENERGIE OF THE ION-ELECTRON SYSTEM (eV)
  ---------------------------------------------------
  free  energy   TOTEN  =      -747.71965069 eV
  energy  without entropy=     -747.71691325  energy(sigma->0) =     -747.71828197
  in kB      -1.73850    -1.75039    -1.76217    -0.00122    -0.01204     0.01054
  external pressure =       -1.75 kB  Pullay stress =        0.00 kB
 VOLUME and BASIS-vectors are now :
 -----------------------------------------------------------------------------
  energy-cutoff  :      600.00
  volume of cell :      768.76
      direct lattice vectors                 reciprocal lattice vectors
     1.843021063 -3.192658640 -0.000199656    -0.000001041 -0.313218860 -0.005108082
    -3.686391837  0.000006816  0.000333094    -0.271269171 -0.156594494 -0.010174139
     1.834910918  1.065240537-65.319098146    -0.000001383  0.000000159 -0.015309494
  length of vectors
     3.686434032  3.686391852 65.353547861     0.313260509  0.313388436  0.015309494

VASP's OUTCAR for polymorph S16, relaxed in r2SCAN+D3(BJ)
  FREE ENERGIE OF THE ION-ELECTRON SYSTEM (eV)
  ---------------------------------------------------
  free  energy   TOTEN  =      -758.80834681 eV
  energy  without entropy=     -758.80834574  energy(sigma->0) =     -758.80834627
 Edisp (eV)   -5.28488
  in kB      -4.00364    -4.00049    -1.47646    -0.00195     0.01256     0.01071
  external pressure =       -3.16 kB  Pullay stress =        0.00 kB
 VOLUME and BASIS-vectors are now :
 -----------------------------------------------------------------------------
  energy-cutoff  :      600.00
  volume of cell :      769.14
      direct lattice vectors                 reciprocal lattice vectors
     3.683346492  0.000027337  0.000089025     0.271493528 -0.156746607 -0.005035751
     1.841662819  3.189859337 -0.000018532    -0.000002203  0.313494690 -0.005116317
     1.831043711  1.068376093 65.462364071    -0.000000369  0.000000302  0.015275958
  length of vectors
     3.683346493  3.683330630 65.496681277     0.313534039  0.313536437  0.015275958

VASP's OUTCAR for polymorph S16, relaxed in r2SCAN+D4
  FREE ENERGIE OF THE ION-ELECTRON SYSTEM (eV)
  ---------------------------------------------------
  free  energy   TOTEN  =      -758.45248371 eV
  energy  without entropy=     -758.45248327  energy(sigma->0) =     -758.45248349
  Edisp (eV):   -4.91936
  in kB      -4.90976    -4.90626    -2.18687    -0.00002     0.03730     0.02453
  external pressure =       -4.00 kB  Pullay stress =        0.00 kB
 VOLUME and BASIS-vectors are now :
 -----------------------------------------------------------------------------
  energy-cutoff  :      600.00
  volume of cell :      771.36
      direct lattice vectors                 reciprocal lattice vectors
     3.681172265  0.000318674  0.000441412     0.271666779 -0.156877029 -0.005030893
     1.840828034  3.187783638  0.000356938    -0.000026544  0.313713477 -0.005114496
     1.836298761  1.071857293 65.736161131    -0.000001824 -0.000000650  0.015212389
  length of vectors
     3.681172305  3.681115660 65.770538628     0.313749185  0.313755166  0.015212389

VASP's OUTCAR for polymorph S16, relaxed in r2SCAN+rVV10
  FREE ENERGIE OF THE ION-ELECTRON SYSTEM (eV)
  ---------------------------------------------------
  free  energy   TOTEN  =      -747.43038564 eV
  energy  without entropy=     -747.43034992  energy(sigma->0) =     -747.43036778
  in kB      -4.17614    -4.17251    -1.59470    -0.00076     0.00672     0.00474
  external pressure =       -3.31 kB  Pullay stress =        0.00 kB
 VOLUME and BASIS-vectors are now :
 -----------------------------------------------------------------------------
  energy-cutoff  :      600.00
  volume of cell :      772.07
      direct lattice vectors                 reciprocal lattice vectors
     3.689632697  0.000012848  0.000186464     0.271030488 -0.156478560 -0.005039695
     1.844793315  3.195293697  0.000054671    -0.000000831  0.312960844 -0.005116698
     1.835890044  1.070695095 65.488352967    -0.000000772  0.000000184  0.015269909
  length of vectors
     3.689632702  3.689602172 65.522830026     0.312999143  0.313002669  0.015269909

VASP's OUTCAR for polymorph S13, relaxed in r2SCAN+D3(BJ)
  FREE ENERGIE OF THE ION-ELECTRON SYSTEM (eV)
  ---------------------------------------------------
  free  energy   TOTEN  =      -569.23319156 eV
  energy  without entropy=     -569.23251219  energy(sigma->0) =     -569.23285187
 Edisp (eV)   -3.97866
  in kB      -4.19693    -4.20284    -1.53317    -0.00336    -0.00805     0.01878
  external pressure =       -3.31 kB  Pullay stress =        0.00 kB
 VOLUME and BASIS-vectors are now :
 -----------------------------------------------------------------------------
  energy-cutoff  :      600.00
  volume of cell :      574.95
      direct lattice vectors                 reciprocal lattice vectors
     3.683882734  0.000091792  0.000245615     0.271457072 -0.156685638 -0.006666393
     1.841667178  3.190683927 -0.000115011    -0.000007352  0.313416426 -0.006858563
     1.819131872  1.070468913 48.915371973    -0.000001363  0.000001524  0.020443489
  length of vectors
     3.683882743  3.684046950 48.960890103     0.313502427  0.313491460  0.020443489

VASP's OUTCAR for polymorph S13, relaxed in r2SCAN+D4
  FREE ENERGIE OF THE ION-ELECTRON SYSTEM (eV)
  ---------------------------------------------------
  free  energy   TOTEN  =      -568.83733671 eV
  energy  without entropy=     -568.83668479  energy(sigma->0) =     -568.83701075
  Edisp (eV):   -3.57220
  in kB      -4.60845    -4.60416    -1.93968     0.00545    -0.00576     0.00023
  external pressure =       -3.72 kB  Pullay stress =        0.00 kB
 VOLUME and BASIS-vectors are now :
 -----------------------------------------------------------------------------
  energy-cutoff  :      600.00
  volume of cell :      577.18
      direct lattice vectors                 reciprocal lattice vectors
     3.683097373 -0.000420015  0.000021753     0.271528449  0.156813174  0.006788160
    -1.841860473  3.189264097 -0.000163469     0.000035679  0.313573258  0.013571619
    -0.000217529 -2.126815335 49.140226265    -0.000000120  0.000000974  0.020349969
  length of vectors
     3.683097397  3.682913997 49.186229586     0.313630594  0.313866816  0.020349969

VASP's OUTCAR for polymorph S13, relaxed in r2SCAN+rVV10
  FREE ENERGIE OF THE ION-ELECTRON SYSTEM (eV)
  ---------------------------------------------------
  free  energy   TOTEN  =      -560.69670532 eV
  energy  without entropy=     -560.69593514  energy(sigma->0) =     -560.69632023
  in kB      -3.99985    -4.00293    -1.57440     0.00863    -0.01198    -0.00721
  external pressure =       -3.19 kB  Pullay stress =        0.00 kB
 VOLUME and BASIS-vectors are now :
 -----------------------------------------------------------------------------
  energy-cutoff  :      600.00
  volume of cell :      577.29
      direct lattice vectors                 reciprocal lattice vectors
     3.689567591 -0.000103145  0.000477258     0.271030949 -0.156442902 -0.006584772
     1.844518760  3.195552391  0.000027342     0.000009640  0.312929436 -0.006895905
     1.812348347  1.078928218 48.963245667    -0.000002642  0.000001350  0.020423551
  length of vectors
     3.689567623  3.689688949 49.008653510     0.313010409  0.313005408  0.020423551

VASP's OUTCAR for TbH3, relaxed in r2SCAN+D3(BJ)
  FREE ENERGIE OF THE ION-ELECTRON SYSTEM (eV)
  ---------------------------------------------------
  free  energy   TOTEN  =      -268.66719442 eV
  energy  without entropy=     -268.66701386  energy(sigma->0) =     -268.66710414
 Edisp (eV)   -1.83055
  in kB      -1.30998    -1.30998    -6.98666    -0.00000     0.00000     0.00000
  external pressure =       -3.20 kB  Pullay stress =        0.00 kB
 VOLUME and BASIS-vectors are now :
 -----------------------------------------------------------------------------
  energy-cutoff  :      600.00
  volume of cell :      228.90
      direct lattice vectors                 reciprocal lattice vectors
     6.323516741 -0.000000000  0.000000000     0.158139852  0.091302086 -0.000000000
    -3.161758370  5.476326139  0.000000000     0.000000000  0.182604172 -0.000000000
     0.000000000  0.000000000  6.609891237    -0.000000000 -0.000000000  0.151288420
  length of vectors
     6.323516741  6.323516741  6.609891237     0.182604172  0.182604172  0.151288420

VASP's OUTCAR for TbH3, relaxed in r2SCAN+D4
  FREE ENERGIE OF THE ION-ELECTRON SYSTEM (eV)
  ---------------------------------------------------
  free  energy   TOTEN  =      -268.55566729 eV
  energy  without entropy=     -268.55536397  energy(sigma->0) =     -268.55551563
  Edisp (eV):   -1.72242
  in kB      -0.38236    -0.38236    -6.38596    -0.00000     0.00000    -0.00000
  external pressure =       -2.38 kB  Pullay stress =        0.00 kB
 VOLUME and BASIS-vectors are now :
 -----------------------------------------------------------------------------
  energy-cutoff  :      600.00
  volume of cell :      228.75
      direct lattice vectors                 reciprocal lattice vectors
     6.321290646 -0.000000000  0.000000000     0.158195542  0.091334239 -0.000000000
    -3.160645323  5.474398284  0.000000000     0.000000000  0.182668478 -0.000000000
     0.000000000  0.000000000  6.610351667    -0.000000000 -0.000000000  0.151277882
  length of vectors
     6.321290646  6.321290646  6.610351667     0.182668478  0.182668478  0.151277882

VASP's OUTCAR for TbH3, relaxed in r2SCAN+rVV10
  FREE ENERGIE OF THE ION-ELECTRON SYSTEM (eV)
  ---------------------------------------------------
  free  energy   TOTEN  =      -265.13239357 eV
  energy  without entropy=     -265.13197329  energy(sigma->0) =     -265.13218343
  in kB      -2.76419    -2.76419    -6.78390     0.00000    -0.00000    -0.00000
  external pressure =       -4.10 kB  Pullay stress =        0.00 kB
 VOLUME and BASIS-vectors are now :
 -----------------------------------------------------------------------------
  energy-cutoff  :      600.00
  volume of cell :      230.65
      direct lattice vectors                 reciprocal lattice vectors
     6.341308218 -0.000000000  0.000000000     0.157696167  0.091045924 -0.000000000
    -3.170654109  5.491734010  0.000000000     0.000000000  0.182091849 -0.000000000
     0.000000000  0.000000000  6.623144350    -0.000000000 -0.000000000  0.150985687
  length of vectors
     6.341308218  6.341308218  6.623144350     0.182091849  0.182091849  0.150985687

VASP's OUTCAR for TbH2Cl, relaxed in r2SCAN+D3(BJ)
  FREE ENERGIE OF THE ION-ELECTRON SYSTEM (eV)
  ---------------------------------------------------
  free  energy   TOTEN  =      -100.34183515 eV
  energy  without entropy=     -100.34183515  energy(sigma->0) =     -100.34183515
 Edisp (eV)   -0.71554
  in kB      -1.47132    -1.47132    -1.20982     0.00000     0.00000    -0.00000
  external pressure =       -1.38 kB  Pullay stress =        0.00 kB
 VOLUME and BASIS-vectors are now :
 -----------------------------------------------------------------------------
  energy-cutoff  :      600.00
  volume of cell :      115.66
      direct lattice vectors                 reciprocal lattice vectors
    -1.851093529  3.206188041  0.000000000    -0.270110609  0.155948433 -0.068418397
     1.851093529  3.206188041  0.000000000     0.270110609  0.155948433  0.034209198
     1.851093529 -1.068729347 -9.743968003     0.000000000  0.000000000 -0.102627595
  length of vectors
     3.702187057  3.702187057  9.975652466     0.319312906  0.313767309  0.102627595

VASP's OUTCAR for TbH2Cl, relaxed in r2SCAN+D4
  FREE ENERGIE OF THE ION-ELECTRON SYSTEM (eV)
  ---------------------------------------------------
  free  energy   TOTEN  =      -100.21399974 eV
  energy  without entropy=     -100.21399974  energy(sigma->0) =     -100.21399974
  Edisp (eV):   -0.58172
  in kB      -2.10483    -2.10483    -1.70632     0.00000    -0.00000     0.00000
  external pressure =       -1.97 kB  Pullay stress =        0.00 kB
 VOLUME and BASIS-vectors are now :
 -----------------------------------------------------------------------------
  energy-cutoff  :      600.00
  volume of cell :      116.81
      direct lattice vectors                 reciprocal lattice vectors
    -1.852318324  3.208309449  0.000000000    -0.269932005  0.155845316 -0.067833103
     1.852318324  3.208309449  0.000000000     0.269932005  0.155845316  0.033916552
     1.852318324 -1.069436483 -9.828043164     0.000000000  0.000000000 -0.101749655
  length of vectors
     3.704636648  3.704636648 10.058091767     0.318986489  0.313530513  0.101749655

VASP's OUTCAR for TbH2Cl, relaxed in r2SCAN+rVV10
  FREE ENERGIE OF THE ION-ELECTRON SYSTEM (eV)
  ---------------------------------------------------
  free  energy   TOTEN  =       -98.67444785 eV
  energy  without entropy=      -98.67444785  energy(sigma->0) =      -98.67444785
  in kB      -1.63348    -1.63348    -1.25865    -0.00000    -0.00000     0.00000
  external pressure =       -1.51 kB  Pullay stress =        0.00 kB
 VOLUME and BASIS-vectors are now :
 -----------------------------------------------------------------------------
  energy-cutoff  :      600.00
  volume of cell :      115.92
      direct lattice vectors                 reciprocal lattice vectors
    -1.853193596  3.209825464  0.000000000    -0.269804515  0.155771710  0.034210442
     1.853193596  3.209825464  0.000000000     0.269804515  0.155771710  0.034210442
    -0.000000000  2.139883643 -9.743613776    -0.000000000  0.000000000 -0.102631326
  length of vectors
     3.706387191  3.706387191  9.975826353     0.313416107  0.313416107  0.102631326

VASP's OUTCAR for Tb2H5, relaxed in r2SCAN+D3(BJ)
  FREE ENERGIE OF THE ION-ELECTRON SYSTEM (eV)
  ---------------------------------------------------
  free  energy   TOTEN  =      -171.02316345 eV
  energy  without entropy=     -171.01639929  energy(sigma->0) =     -171.01978137
 Edisp (eV)   -1.21790
  in kB       0.25000     0.25000    -4.11970     0.00000     0.00000    -0.00000
  external pressure =       -1.21 kB  Pullay stress =        0.00 kB
 VOLUME and BASIS-vectors are now :
 -----------------------------------------------------------------------------
  energy-cutoff  :      600.00
  volume of cell :      137.66
      direct lattice vectors                 reciprocal lattice vectors
    -5.135475422  0.000000000 -0.000000000    -0.194723938  0.000000000 -0.095789604
     0.000000000  5.135475422 -0.000000000     0.000000000  0.194723938 -0.095789604
     2.567737711 -2.567737711 -5.219773103     0.000000000 -0.000000000 -0.191579209
  length of vectors
     5.135475422  5.135475422  6.358662215     0.217009356  0.217009356  0.191579209

VASP's OUTCAR for Tb2H5, relaxed in r2SCAN+D4
  FREE ENERGIE OF THE ION-ELECTRON SYSTEM (eV)
  ---------------------------------------------------
  free  energy   TOTEN  =      -170.92159011 eV
  energy  without entropy=     -170.91479397  energy(sigma->0) =     -170.91819204
  Edisp (eV):   -1.11567
  in kB       0.18101     0.18101    -4.03963     0.00000     0.00000    -0.00000
  external pressure =       -1.23 kB  Pullay stress =        0.00 kB
 VOLUME and BASIS-vectors are now :
 -----------------------------------------------------------------------------
  energy-cutoff  :      600.00
  volume of cell :      137.73
      direct lattice vectors                 reciprocal lattice vectors
    -5.137313376  0.000000000 -0.000000000    -0.194654273  0.000000000 -0.095808735
     0.000000000  5.137313376 -0.000000000     0.000000000  0.194654273 -0.095808735
     2.568656688 -2.568656688 -5.218730830     0.000000000 -0.000000000 -0.191617470
  length of vectors
     5.137313376  5.137313376  6.358549035     0.216955294  0.216955294  0.191617470

VASP's OUTCAR for Tb2H5, relaxed in r2SCAN+rVV10
  FREE ENERGIE OF THE ION-ELECTRON SYSTEM (eV)
  ---------------------------------------------------
  free  energy   TOTEN  =      -168.77605344 eV
  energy  without entropy=     -168.76921884  energy(sigma->0) =     -168.77263614
  in kB      -2.36120    -2.36120    -2.24156     0.00000     0.00000     0.00000
  external pressure =       -2.32 kB  Pullay stress =        0.00 kB
 VOLUME and BASIS-vectors are now :
 -----------------------------------------------------------------------------
  energy-cutoff  :      600.00
  volume of cell :      138.84
      direct lattice vectors                 reciprocal lattice vectors
    -0.000000000 -5.160336391  0.000000000     0.000000000 -0.193785816  0.095898950
    -5.160336391  0.000000000  0.000000000    -0.193785816  0.000000000 -0.095898950
     2.580168196 -2.580168196 -5.213821440    -0.000000000  0.000000000 -0.191797899
  length of vectors
     5.160336391  5.160336391  6.363840809     0.216216445  0.216216445  0.191797899

VASP's OUTCAR for H2 gas, relaxed in r2SCAN+D3(BJ)
  FREE ENERGIE OF THE ION-ELECTRON SYSTEM (eV)
  ---------------------------------------------------
  free  energy   TOTEN  =        -6.90710176 eV
  energy  without entropy=       -6.90710176  energy(sigma->0) =       -6.90710176
 Edisp (eV)   -0.00060
  in kB      -0.06120    -0.06067    -0.05795     0.00000     0.00003     0.00007
  external pressure =       -0.06 kB  Pullay stress =        0.00 kB
 VOLUME and BASIS-vectors are now :
 -----------------------------------------------------------------------------
  energy-cutoff  :      600.00
  volume of cell :     1541.11
      direct lattice vectors                 reciprocal lattice vectors
    11.018440000  0.000000000  0.000000000     0.090756949 -0.000000000 -0.000000000
     0.000000000 11.334060000  0.000000000    -0.000000000  0.088229637 -0.000000000
     0.000000000  0.000000000 12.340380000     0.000000000 -0.000000000  0.081034782
  length of vectors
    11.018440000 11.334060000 12.340380000     0.090756949  0.088229637  0.081034782

VASP's OUTCAR for H2 gas, relaxed in r2SCAN+D4
  FREE ENERGIE OF THE ION-ELECTRON SYSTEM (eV)
  ---------------------------------------------------
  free  energy   TOTEN  =        -6.90701610 eV
  energy  without entropy=       -6.90701610  energy(sigma->0) =       -6.90701610
  Edisp (eV):   -0.00051
  in kB      -0.06120    -0.06067    -0.05812     0.00000     0.00004     0.00007
  external pressure =       -0.06 kB  Pullay stress =        0.00 kB
 VOLUME and BASIS-vectors are now :
 -----------------------------------------------------------------------------
  energy-cutoff  :      600.00
  volume of cell :     1541.11
      direct lattice vectors                 reciprocal lattice vectors
    11.018440000  0.000000000  0.000000000     0.090756949 -0.000000000 -0.000000000
     0.000000000 11.334060000  0.000000000    -0.000000000  0.088229637 -0.000000000
     0.000000000  0.000000000 12.340380000     0.000000000 -0.000000000  0.081034782
  length of vectors
    11.018440000 11.334060000 12.340380000     0.090756949  0.088229637  0.081034782

VASP's OUTCAR for H2 gas, relaxed in r2SCAN+rVV10
  FREE ENERGIE OF THE ION-ELECTRON SYSTEM (eV)
  ---------------------------------------------------
  free  energy   TOTEN  =        -6.81662067 eV
  energy  without entropy=       -6.81662067  energy(sigma->0) =       -6.81662067
  in kB      -0.06125    -0.06071    -0.05633    -0.00000    -0.00005     0.00012
  external pressure =       -0.06 kB  Pullay stress =        0.00 kB
 VOLUME and BASIS-vectors are now :
 -----------------------------------------------------------------------------
  energy-cutoff  :      600.00
  volume of cell :     1541.11
      direct lattice vectors                 reciprocal lattice vectors
    11.018440000  0.000000000 -0.000000000     0.090756949 -0.000000000 -0.000000000
     0.000000000 11.334060000  0.000000000    -0.000000000  0.088229637 -0.000000000
     0.000000000  0.000000000 12.340380000     0.000000000 -0.000000000  0.081034782
  length of vectors
    11.018440000 11.334060000 12.340380000     0.090756949  0.088229637  0.081034782

VASP's OUTCAR for TbH2, relaxed in r2SCAN+D3(BJ)
  FREE ENERGIE OF THE ION-ELECTRON SYSTEM (eV)
  ---------------------------------------------------
  free  energy   TOTEN  =       -40.79926023 eV
  energy  without entropy=      -40.79478724  energy(sigma->0) =      -40.79702373
 Edisp (eV)   -0.26704
  in kB      -0.41619    -0.41619    -0.41619    -0.00000     0.00000     0.00000
  external pressure =       -0.42 kB  Pullay stress =        0.00 kB
 VOLUME and BASIS-vectors are now :
 -----------------------------------------------------------------------------
  energy-cutoff  :      600.00
  volume of cell :       35.06
      direct lattice vectors                 reciprocal lattice vectors
     0.000000000  2.597839749  2.597839749    -0.192467607  0.192467607  0.192467607
     2.597839749  0.000000000  2.597839749     0.192467607 -0.192467607  0.192467607
     2.597839749  2.597839749  0.000000000     0.192467607  0.192467607 -0.192467607
  length of vectors
     3.673900206  3.673900206  3.673900206     0.333363674  0.333363674  0.333363674

VASP's OUTCAR for TbH2, relaxed in r2SCAN+D4
  FREE ENERGIE OF THE ION-ELECTRON SYSTEM (eV)
  ---------------------------------------------------
  free  energy   TOTEN  =       -40.77178342 eV
  energy  without entropy=      -40.76730919  energy(sigma->0) =      -40.76954630
  Edisp (eV):   -0.23944
  in kB      -0.51124    -0.51124    -0.51124     0.00000    -0.00000     0.00000
  external pressure =       -0.51 kB  Pullay stress =        0.00 kB
 VOLUME and BASIS-vectors are now :
 -----------------------------------------------------------------------------
  energy-cutoff  :      600.00
  volume of cell :       35.08
      direct lattice vectors                 reciprocal lattice vectors
     0.000000000  2.598170149  2.598170149    -0.192443132  0.192443132  0.192443132
     2.598170149  0.000000000  2.598170149     0.192443132 -0.192443132  0.192443132
     2.598170149  2.598170149  0.000000000     0.192443132  0.192443132 -0.192443132
  length of vectors
     3.674367462  3.674367462  3.674367462     0.333321282  0.333321282  0.333321282

VASP's OUTCAR for TbH2, relaxed in r2SCAN+rVV10
  FREE ENERGIE OF THE ION-ELECTRON SYSTEM (eV)
  ---------------------------------------------------
  free  energy   TOTEN  =       -40.26822951 eV
  energy  without entropy=      -40.26372429  energy(sigma->0) =      -40.26597690
  in kB      -2.31771    -2.31771    -2.31771    -0.00000     0.00000    -0.00000
  external pressure =       -2.32 kB  Pullay stress =        0.00 kB
 VOLUME and BASIS-vectors are now :
 -----------------------------------------------------------------------------
  energy-cutoff  :      600.00
  volume of cell :       35.36
      direct lattice vectors                 reciprocal lattice vectors
     0.000000000  2.605137079  2.605137079    -0.191928480  0.191928480  0.191928480
     2.605137079  0.000000000  2.605137079     0.191928480 -0.191928480  0.191928480
     2.605137079  2.605137079  0.000000000     0.191928480  0.191928480 -0.191928480
  length of vectors
     3.684220188  3.684220188  3.684220188     0.332429879  0.332429879  0.332429879

VASP's OUTCAR for TbHCl2, relaxed in r2SCAN+D3(BJ)
  FREE ENERGIE OF THE ION-ELECTRON SYSTEM (eV)
  ---------------------------------------------------
  free  energy   TOTEN  =      -110.81712601 eV
  energy  without entropy=     -110.81712601  energy(sigma->0) =     -110.81712601
 Edisp (eV)   -0.81741
  in kB      -0.51534    -0.51534    -0.61659    -0.00000     0.00000    -0.00000
  external pressure =       -0.55 kB  Pullay stress =        0.00 kB
 VOLUME and BASIS-vectors are now :
 -----------------------------------------------------------------------------
  energy-cutoff  :      600.00
  volume of cell :      157.28
      direct lattice vectors                 reciprocal lattice vectors
     3.739312953  0.000000000  0.000000000     0.267428806  0.154400093 -0.000000000
    -1.869656477  3.238340010  0.000000000    -0.000000000  0.308800187  0.000000000
     0.000000000  0.000000000 12.988500058     0.000000000 -0.000000000  0.076991184
  length of vectors
     3.739312953  3.739312953 12.988500058     0.308800187  0.308800187  0.076991184

VASP's OUTCAR for TbHCl2, relaxed in r2SCAN+D4
  FREE ENERGIE OF THE ION-ELECTRON SYSTEM (eV)
  ---------------------------------------------------
  free  energy   TOTEN  =      -110.60522726 eV
  energy  without entropy=     -110.60522726  energy(sigma->0) =     -110.60522726
  Edisp (eV):   -0.59632
  in kB      -0.42005    -0.42005    -0.55354     0.00000     0.00000     0.00000
  external pressure =       -0.46 kB  Pullay stress =        0.00 kB
 VOLUME and BASIS-vectors are now :
 -----------------------------------------------------------------------------
  energy-cutoff  :      600.00
  volume of cell :      159.30
      direct lattice vectors                 reciprocal lattice vectors
     3.742273381  0.000000000  0.000000000     0.267217250  0.154277951 -0.000000000
    -1.871136691  3.240903816  0.000000000    -0.000000000  0.308555902  0.000000000
     0.000000000  0.000000000 13.134271429     0.000000000 -0.000000000  0.076136694
  length of vectors
     3.742273381  3.742273381 13.134271429     0.308555902  0.308555902  0.076136694

VASP's OUTCAR for TbHCl2, relaxed in r2SCAN+rVV10
  FREE ENERGIE OF THE ION-ELECTRON SYSTEM (eV)
  ---------------------------------------------------
  free  energy   TOTEN  =      -108.65432344 eV
  energy  without entropy=     -108.65432344  energy(sigma->0) =     -108.65432344
  in kB      -0.31204    -0.31204    -0.85414    -0.00000     0.00000     0.00000
  external pressure =       -0.49 kB  Pullay stress =        0.00 kB
 VOLUME and BASIS-vectors are now :
 -----------------------------------------------------------------------------
  energy-cutoff  :      600.00
  volume of cell :      156.78
      direct lattice vectors                 reciprocal lattice vectors
     3.739232582 -0.000000000  0.000000000     0.267434555  0.154403412 -0.000000000
    -1.869616291  3.238270407  0.000000000     0.000000000  0.308806824 -0.000000000
     0.000000000  0.000000000 12.947742117    -0.000000000 -0.000000000  0.077233543
  length of vectors
     3.739232582  3.739232582 12.947742117     0.308806824  0.308806824  0.077233543
